# Self-consistent phonons for S1: CaNi5Sn3

Its self-consistent runs, the preliminary ones and those for corrections included. Energies and band edges depend on the cutoff and k-points, and different programs and functionals share no zero
| Program | Functional | Cutoff (eV) | Cell | Å³/atom | k-points | Energy (eV) | Pressure (GPa) | Largest force (eV/Å) |
| --- | --- | --- | --- | --- | --- | --- | --- | --- |
| Our DFT code | r2scan+rvv10 | 500 | Ca2Ni10Sn6 | 16.226 | 12 | −98310.54847 | −0.069 | 0.0751 |
| Our DFT code | r2scan+rvv10 | 500 | Ca2Ni10Sn6 | 16.221 | 25 | −98310.60580 | 0.002 | 0.0032 |
| Our DFT code | r2scan+rvv10 | 500 | Ca2Ni10Sn6 | 16.221 | 49 | −98310.61241 | 0.008 | 0.0157 |
| Our DFT code | r2scan+rvv10 | 500 | Ca2Ni10Sn6 | 16.221 | 64 | −98310.61671 | 0.035 | 0.0221 |
| Our DFT code | r2scan+rvv10 | 500 | Ca4Ni20Sn12 | 16.837 | 32 | −196616.63414 | −1.056 | 2.6434 |
| Our DFT code | r2scan+rvv10 | 500 | Ca4Ni20Sn12 | 16.837 | 32 | −196616.86484 | −1.347 | 2.6096 |
| Our DFT code | r2scan+rvv10 | 500 | Ca4Ni20Sn12 | 16.837 | 32 | −196616.79835 | −0.563 | 2.7240 |
| Our DFT code | r2scan+rvv10 | 500 | Ca4Ni20Sn12 | 16.837 | 32 | −196616.41834 | −0.843 | 4.3747 |
| Our DFT code | r2scan+rvv10 | 500 | Ca4Ni20Sn12 | 16.837 | 32 | −196617.66709 | −1.639 | 2.9890 |
| Our DFT code | r2scan+rvv10 | 500 | Ca4Ni20Sn12 | 16.837 | 32 | −196616.72128 | −1.182 | 3.0855 |
| Our DFT code | r2scan+rvv10 | 500 | Ca4Ni20Sn12 | 16.837 | 32 | −196615.95736 | −0.958 | 4.6361 |
| Our DFT code | r2scan+rvv10 | 500 | Ca4Ni20Sn12 | 16.837 | 32 | −196616.63395 | −0.161 | 2.8779 |
| Our DFT code | r2scan+rvv10 | 500 | Ca4Ni20Sn12 | 16.837 | 32 | −196616.48034 | −0.784 | 2.8016 |
| Our DFT code | r2scan+rvv10 | 500 | Ca4Ni20Sn12 | 16.837 | 32 | −196616.75209 | −0.467 | 2.7481 |
| Our DFT code | r2scan+rvv10 | 500 | Ca4Ni20Sn12 | 16.837 | 32 | −196617.35475 | −1.634 | 2.6864 |
| Our DFT code | r2scan+rvv10 | 500 | Ca4Ni20Sn12 | 16.837 | 32 | −196617.16864 | −1.202 | 2.6193 |
